# HSE06 in a strained film for S5: MgAlAt5

Its self-consistent runs, the preliminary ones and those for corrections included. Energies and band edges depend on the cutoff and k-points, and different programs and functionals share no zero. A gap that is reported also takes in k-points off these meshes
| Program | Functional | Cutoff (eV) | Cell | Å³/atom | k-points | Energy (eV) | Band edges on its mesh (eV) | Pressure (GPa) | Largest force (eV/Å) |
| --- | --- | --- | --- | --- | --- | --- | --- | --- | --- |
| Our DFT code | r2scan+rvv10 | 500 | Mg4Al4At20 | 41.187 | 20 | −365139.07244 | 6.1850 8.0053 | −0.083 | 0.0021 |
| Our DFT code | r2scan+rvv10 | 500 | Mg4Al4At20 | 41.601 | 20 | −365139.05952 | 6.0217 7.8587 | −0.237 | 0.0006 |
| Our DFT code | r2scan+rvv10 | 500 | Mg4Al4At20 | 41.601 | 20 | −365139.04931 | 6.0524 7.8802 | −0.216 | 0.0008 |
| Our DFT code | r2scan+rvv10 | 500 | Mg4Al4At20 | 41.601 | 20 | −365139.06381 | 6.0698 7.8918 | −0.177 | 0.0008 |
| Our DFT code | r2scan+rvv10 | 500 | Mg4Al4At20 | 41.187 | 20 | −365139.06674 | 6.1855 8.0065 | −0.079 | 0.0005 |
| Our DFT code | r2scan+rvv10 | 500 | Mg4Al4At20 | 41.187 | 20 | −365139.06971 | 6.1898 8.0074 | −0.082 | 0.0008 |
| Our DFT code | r2scan+rvv10 | 500 | Mg4Al4At20 | 41.187 | 20 | −365139.06338 | 6.1938 8.0055 | −0.080 | 0.0017 |
| Our DFT code | r2scan+rvv10 | 500 | Mg4Al4At20 | 40.883 | 20 | −365139.07266 | 6.3046 8.1136 | 0.045 | 0.0006 |
| Our DFT code | r2scan+rvv10 | 500 | Mg4Al4At20 | 41.494 | 20 | −365139.05939 | 6.0668 7.8991 | −0.203 | 0.0009 |
| Our DFT code | r2scan+rvv10 | 500 | Mg4Al4At20 | 40.876 | 20 | −365139.07263 | 6.3066 8.1156 | 0.047 | 0.0007 |
| Our DFT code | r2scan+rvv10 | 500 | Mg4Al4At20 | 41.501 | 20 | −365139.05968 | 6.0648 7.8971 | −0.204 | 0.0008 |
| Our DFT code | hse06 | 500 | Mg4Al4At20 | 41.187 | 3 | −365017.03821 | 5.8464 8.0442 |  |  |
| Our DFT code | r2scan+rvv10 | 500 | Mg4Al4At20 | 40.876 | 6 | −365139.06217 | 6.3068 8.1159 |  |  |
| Our DFT code | r2scan+rvv10 | 500 | Mg4Al4At20 | 41.187 | 6 | −365139.05845 | 6.1852 8.0056 |  |  |
| Our DFT code | r2scan+rvv10 | 500 | Mg4Al4At20 | 41.501 | 6 | −365139.04267 | 6.0650 7.8973 |  |  |
| Our DFT code | hse06 | 500 | Mg4Al4At20 | 40.876 | 3 | −365016.97225 | 5.9686 8.1341 |  |  |
| Our DFT code | hse06 | 500 | Mg4Al4At20 | 41.187 | 3 | −365017.02563 | 5.8464 8.0249 |  |  |
| Our DFT code | hse06 | 500 | Mg4Al4At20 | 41.501 | 3 | −365017.07145 | 5.7254 7.9175 |  |  |
